# Phonons of Ag in DFT: K2TlAgHg2Sb6O18

Calculated with VASP (r²SCAN+rVV10) and phonopy.

## The displacements

| Run | Atom | Displacement (Å) | Energy above the undisplaced cell (meV) | Restoring force over displacement (eV/Å²) | Electronic steps |
| --- | --- | --- | --- | --- | --- |
| 1 | Ag 1 | 0.0000 0.0141 0.0141 | 1.07 | 5.448 | 11 |
| 2 | Ag 1 | 0.0000 −0.0141 −0.0141 | 1.09 | 5.429 | 11 |

## The run that the report quotes

```
DAV:   5    -0.506518916863E+03    0.71787E-04   -0.92068E-04 15246   0.252E-01    0.504E-02
DAV:   6    -0.506518995705E+03   -0.78841E-04   -0.14455E-04 16720   0.673E-02    0.209E-02
DAV:   7    -0.506518994633E+03    0.10715E-05   -0.10613E-05 13422   0.207E-02    0.638E-03
DAV:   8    -0.506518987797E+03    0.68360E-05   -0.18038E-06  6352   0.123E-02    0.143E-03
DAV:   9    -0.506518985606E+03    0.21915E-05   -0.56695E-07  5682   0.570E-03    0.867E-04
DAV:  10    -0.506518986661E+03   -0.10551E-05   -0.45410E-07  5682   0.460E-03    0.606E-04
DAV:  11    -0.506518987461E+03   -0.79985E-06   -0.24696E-07  5642   0.403E-03
   1 F= -.50651899E+03 E0= -.50649534E+03  d E =-.472980E-01
```

```
  FREE ENERGIE OF THE ION-ELECTRON SYSTEM (eV)
  ---------------------------------------------------
  free  energy   TOTEN  =      -506.51898746 eV

  energy  without entropy=     -506.47168945  energy(sigma->0) =     -506.49533845
 POSITION                                       TOTAL-FORCE (eV/Angst)
 -----------------------------------------------------------------------------------
      2.03822      2.05236      2.05236         0.000000     -0.077048     -0.077048
      2.03822      4.07644      4.07644         0.000000      0.022464      0.022464
      2.03822      6.11466      6.11466         0.000000      0.020623      0.020623
      4.07644      2.03822      4.07644         0.011998     -0.001793      0.010009
      4.07644      4.07644      6.11466         0.000265      0.000328      0.000814
      4.07644      6.11466      8.15288        -0.011431      0.009611     -0.001098
      6.11466      2.03822      6.11466         0.011431     -0.001098      0.009611
      6.11466      4.07644      8.15288        -0.011998      0.010009     -0.001793
      6.11466      6.11466     10.19110        -0.000265      0.000814      0.000328
      4.07644      4.07644      2.03822         0.011998      0.010009     -0.001793
      4.07644      6.11466      4.07644         0.000265      0.000814      0.000328
      4.07644      8.15288      6.11466        -0.011431     -0.001098      0.009611
      6.11466      4.07644      4.07644         0.000639      0.000602      0.000602
      6.11466      6.11466      6.11466         0.000481      0.000504      0.000504
      6.11466      8.15288      8.15288         0.000282     -0.000567     -0.000567
      8.15288      4.07644      6.11466         0.000000     -0.001620     -0.002280
      8.15288      6.11466      8.15288         0.000000      0.001363     -0.001057
      8.15288      8.15288     10.19110         0.000000      0.000024      0.000711
      6.11466      6.11466      2.03822         0.011431      0.009611     -0.001098
      6.11466      8.15288      4.07644        -0.011998     -0.001793      0.010009
      6.11466     10.19110      6.11466        -0.000265      0.000328      0.000814
      8.15288      6.11466      4.07644         0.000000     -0.002280     -0.001620
      8.15288      8.15288      6.11466         0.000000     -0.001057      0.001363
      8.15288     10.19110      8.15288         0.000000      0.000711      0.000024
     10.19110      6.11466      6.11466        -0.000481      0.000504      0.000504
     10.19110      8.15288      8.15288        -0.000282     -0.000567     -0.000567
     10.19110     10.19110     10.19110        -0.000639      0.000602      0.000602
 -----------------------------------------------------------------------------------
    total drift:                                0.000079     -0.000452     -0.000452
```

## Frequencies at the wave vectors that the supercell holds, in THz

(−0.333, −0.333, −0.333): 1.95 1.95 4.61

(0.333, −0.333, −0.333): 2.80 4.25 4.37

(0.000, −0.333, −0.333): 2.96 2.96 4.56
